# Local structure and the atoms' vibrations: Sr2HSN, polymorph S5

The nominal charges in Sr2HSN are Sr +2, H +1, S -2 and N -3.

Local structure and the atoms' vibrations of polymorph S5: near contacts, from the learned potential's harmonic phonons
| Pair | Contacts in the primitive cell | Mean length (Å) | Static variance (Å²) | Thermal σ² at 20 K (Å²) | At 300 K | Range of lengths (Å) | Range of σ² at 300 K |
| --- | --- | --- | --- | --- | --- | --- | --- |
| H–N | 8 | 1.034 | 0.0000 | 0.0055 | 0.0055 | 1.033 to 1.034 | 0.0054 to 0.0055 |
| H–S | 16 | 3.149 | 0.0000 | 0.0218 | 0.0371 | 3.145 to 3.160 | 0.0362 to 0.0395 |
| Sr–H from 2.65 Å | 24 | 2.672 | 0.0006 | 0.0257 | 0.0332 | 2.654 to 2.711 | 0.0244 to 0.0386 |
| Sr–H from 3.00 Å | 16 | 3.023 | 0.0016 | 0.0279 | 0.0406 | 2.999 to 3.093 | 0.0404 to 0.0408 |
| Sr–H from 3.45 Å | 8 | 3.455 | 0.0000 | 0.0091 | 0.0117 | 3.454 to 3.456 | 0.0116 to 0.0120 |
| Sr–N from 2.45 Å | 8 | 2.455 | 0.0000 | 0.0042 | 0.0072 | 2.454 to 2.456 | 0.0071 to 0.0077 |
| Sr–N from 2.71 Å | 32 | 2.737 | 0.0003 | 0.0056 | 0.0122 | 2.707 to 2.755 | 0.0111 to 0.0130 |
| Sr–S | 48 | 2.982 | 0.0001 | 0.0036 | 0.0091 | 2.966 to 3.006 | 0.0084 to 0.0103 |

The atoms' vibrations in S5, where β is the reduced partition function ratio for a nominal isotope one unit heavier than the element's mean mass
| Element | Kinetic energy at 300 K (meV) | Mean force constant (N/m) | 1000 ln β per mass unit at 300 K | At 600 K |
| --- | --- | --- | --- | --- |
| H | 137.22 | 213 | 1896.36 | 765.09 |
| N | 51.52 | 274 | 32.85 | 11.03 |
| S | 42.20 | 89 | 4.01 | 1.02 |
| Sr | 40.23 | 103 | 0.64 | 0.16 |

Limits and warnings
The motion is harmonic, so the peaks are symmetric. These values have no error bar of their own.
In S5 51% of the rms force at 100 K isn't harmonic, so its values at that temperature and above are rough.
No separate long-range electric term is added to the phonons, so the splitting of longitudinal from transverse optical modes is missing at Γ and rough near it.
A shell ends at the widest gap in its distances that begins within 1.35 times the shortest. For loose contacts a small change of structure can move that end far, so their counts and means can't be compared between polymorphs. The H–S contacts stop at 3.160 Å, and the next is at 3.782 Å.
Hydrogen's ln β is rough, since it is first order in a mass that doubles.

Wall time and hardware
The phonons, the pair distributions and the neutron spectra together, in the learned potential, for S5 (40 atoms in the cell): 21 s on one H100 and 20 CPU cores, both shared with up to five other calculations.
